# Local structure and the atoms' vibrations: Na15TaVSbO15, polymorph S8

The nominal charges in Na15TaVSbO15 are Na +1, Ta +5, V +5, Sb +5 and O -2.

Local structure and the atoms' vibrations of polymorph S8: near contacts, from the learned potential's harmonic phonons
| Pair | Contacts in the primitive cell | Mean length (Å) | Static variance (Å²) | Thermal σ² at 20 K (Å²) | At 300 K | Range of lengths (Å) | Range of σ² at 300 K |
| --- | --- | --- | --- | --- | --- | --- | --- |
| Na–O | 71 | 2.348 | 0.0084 | 0.0061 | 0.0121 | 2.193 to 2.588 | 0.0068 to 0.0368 |
| V–O | 4 | 1.718 | 0.0001 | 0.0017 | 0.0018 | 1.706 to 1.732 | 0.0018 to 0.0019 |
| Sb–O | 6 | 2.031 | 0.0004 | 0.0025 | 0.0033 | 2.005 to 2.069 | 0.0027 to 0.0047 |
| Ta–O | 5 | 1.974 | 0.0028 | 0.0022 | 0.0027 | 1.871 to 2.016 | 0.0020 to 0.0032 |
| Na–Na | 1 | 2.731 | 0.0000 | 0.0065 | 0.0141 | 2.731 to 2.731 | 0.0141 to 0.0141 |

The atoms' vibrations in S8, where β is the reduced partition function ratio for a nominal isotope one unit heavier than the element's mean mass
| Element | Kinetic energy at 300 K (meV) | Mean force constant (N/m) | 1000 ln β per mass unit at 300 K | At 600 K |
| --- | --- | --- | --- | --- |
| O | 52.10 | 189 | 30.32 | 8.22 |
| Na | 42.72 | 74 | 6.35 | 1.63 |
| V | 55.65 | 825 | 12.57 | 3.60 |
| Sb | 43.95 | 532 | 1.63 | 0.43 |
| Ta | 42.30 | 546 | 0.75 | 0.20 |

Limits and warnings
The motion is harmonic, so the peaks are symmetric. These values have no error bar of their own.
For Na in S8 42% of the rms force isn't harmonic at 600 K, so that element's motion is rough from there.
No separate long-range electric term is added to the phonons, so the splitting of longitudinal from transverse optical modes is missing at Γ and rough near it.
The list of Na–Na contacts stops at a gap after 2.731 Å. The next, at 2.933 Å, is still a close one, so the count doesn't give the coordination number.

Wall time and hardware
The phonons, the pair distributions and the neutron spectra together, in the learned potential, for S8 (33 atoms in the cell): 23 s on one H100 and 20 CPU cores, both shared with up to five other calculations.
